# Fermi surface and conduction: Ba3Ta4Ga13, polymorph S2

Ba3Ta4Ga13 is treated as an alloy, with no charges.

The Fermi surface of state S2, which stands for 100% of the polymorph at 300 K (VASP, r²SCAN without spin polarisation or U; no spin–orbit coupling; BoltzTraP2; directions are Cartesian; ± is the change on a mesh twice as coarse)
| Quantity at 300 K | Value |
| --- | --- |
| Bands that are partly filled | 5 |
| The widest one's width (eV) | 1.06 |
| States per eV and atom | 0.38 ± 0.04 |
| Mean σ/τ (10¹⁹ S/(m s)) | 7.8 ± 1.1 |
| Unscreened plasma energy along (0.00, 0.00, 1.00) (eV) | 0.76 ± 0.06 |
| Unscreened plasma energy along (1.00, 0.00, 0.00) (eV) | 1.95 ± 0.27 |
| Unscreened plasma energy along (0.00, 1.00, 0.00) (eV) | 2.64 ± 0.13 |
| Root mean square speed (10⁶ m/s) | 0.28 |
| Resistivity times free path, for grains side by side (10⁻¹⁶ Ω m²) | 42 ± 6 |
| Seebeck coefficient with one time between collisions (μV/K) | −11 ± 6 |

Conditions
Two bands touch within 0.1 eV of the Fermi level. The Fourier series rounds that crossing, which tends to make the density of states too high and the speeds too low. Spin–orbit coupling, which is strong on Ta, may split bands and reshape the sheets.

Wall time and hardware
VASP, r²SCAN, the density and the bands on the dense mesh, with their sums; 40 atoms; 14587 s on 60 CPUs (AMD EPYC)
